# Thermal conductivity of the lattice: SrCoCu3O4, polymorph S14

The nominal charges in SrCoCu3O4 are Sr +2, Co +3, Cu +1 and O -2.

Thermal conductivity of the lattice of polymorph S14, from three-phonon and isotope scattering in the learned potential (phono3py, relaxation times, with the terms between branches)
| T (K) | Mean over directions (W/(m K)) | Share from coherence between branches |
| --- | --- | --- |
| 100 | 5.75 | 3% |
| 200 | 2.70 | 15% |
| 300 | 1.96 | 25% |
| 600 | 1.30 | 46% |
| 900 | 1.08 | 57% |

At 300 K, in W/(m K)
| Mean | Error bar | Along a | Along b | Along c | Mean with 30 nm grains |
| --- | --- | --- | --- | --- | --- |
| 2.0 | ±0.5 | 1.70 | 2.46 | 1.84 | 1.29 |

Sources of the error bar of S14, added in quadrature
| Source | Arithmetic | Change (W/(m K)) |
| --- | --- | --- |
| Mesh, carried on to an endless one | (1.956 − 1.728)/(∛(150/48) − 1) | 0.493 |
| Range of the constants | 1.700 − 1.728 | −0.028 |

Diffusivity κ/C and effusivity √(κC) of S14, from the mean conductivity and the harmonic heat capacity
| T (K) | κ (W/(m K)) | C (MJ/(m³ K)) | Diffusivity (mm²/s) | Effusivity (W √s/(m² K)) |
| --- | --- | --- | --- | --- |
| 100 | 5.75 | 1.35 | 4.26 | 2790 |
| 300 | 1.96 | 2.60 | 0.754 | 2250 |
| 600 | 1.30 | 2.97 | 0.436 | 1960 |

The modes of S14 at 300 K, with medians weighted by the heat carried as particles
| Median frequency (THz) | Speed (km/s) | Lifetime (ps) | Mean free path (nm) |
| --- | --- | --- | --- |
| 1.3 | 2.41 | 8.2 | 26 |

Anharmonicity of S14
| T (K) | Width ÷ frequency, capped at 100%, mean by heat capacity | Heat capacity in overdamped modes | Anharmonic share of the rms force |
| --- | --- | --- | --- |
| 100 | 0.9% | 0.0% | 20% |
| 300 | 3.4% | 0.0% | 26% |
| 600 | 6.8% | 0.0% | 34% |

Limits and warnings
The bar is the mean's alone, and covers the mesh and the range of the third-order constants, but those constants weren't tested against DFT for S14. It doesn't cover the harmonic supercell's size, four-phonon scattering, the shift of frequencies with temperature or defects, which may matter more.
The cell of S14 nearly repeats one of 18 atoms. In such a cell this method tends to give too low a conductivity and too high a share from coherence, which the bar doesn't cover.
In S14 a coarser mesh changes the value at 300 K by −12%, so it isn't converged to better than that.
This is the lattice's part alone. If it is a metal, as in the DFT that relaxed it, the electrons carry heat too and scatter the phonons, and both are left out.
For these phonons DFT's structure of S14 was relaxed afresh in the learned potential, which changed it by 1.1% in volume and up to 0.52 Å in an atom's place. The phonons are those of the result, which can differ from the search's structure too.
The potential has no spins, so magnetic order, its heat capacity and its coupling to the lattice are left out.
For Co in S14 43% of the rms force isn't harmonic at 600 K, so that element's motion is rough from there.
No separate long-range electric term is added to the phonons, so the splitting of longitudinal from transverse optical modes is missing at Γ and rough near it.
The values are for a perfect crystal, and assume that the phase survives at each temperature.

Wall time and hardware
The test of anharmonicity, the third-order constants and phono3py's three runs, in the learned potential, for S14 (36 atoms in the cell): 565 s on one H100 and 20 CPU cores, both shared with up to five other calculations.


